# Excerpts of the magnetic runs: Co12PbO19 (part 1 of 3)

The nominal charges in Co12PbO19 are Co +3, Pb +2 and O -2.

Starting structure, polymorph S2, as r²SCAN+rVV10 relaxed it
atoms  volume (Å³ an atom)
32     9.511

Our DFT code, linear response in r²SCAN+U, polymorph S2, in a first state, with U in = Co 4.0 eV, cell repeated 2×1×1
Crystal: 64 atoms, lattice volume = 608.678 Å³
Co (atom 19 and its equivalents): n₀ = 6.8495, χ₀ = -0.2681 eV⁻¹, χ = -0.1068 eV⁻¹, U = 5.620 eV
Co (atom 20 and its equivalents): n₀ = 6.8350, χ₀ = -0.2223 eV⁻¹, χ = -0.0985 eV⁻¹, U = 5.643 eV
Co (atom 21 and its equivalents): n₀ = 6.8350, χ₀ = -0.2223 eV⁻¹, χ = -0.0985 eV⁻¹, U = 5.643 eV
Co (atom 22 and its equivalents): n₀ = 6.7949, χ₀ = -0.2574 eV⁻¹, χ = -0.1006 eV⁻¹, U = 6.030 eV
Co (atom 23 and its equivalents): n₀ = 6.8359, χ₀ = -0.2060 eV⁻¹, χ = -0.0990 eV⁻¹, U = 5.239 eV
Co (atom 24 and its equivalents): n₀ = 6.8456, χ₀ = -0.2781 eV⁻¹, χ = -0.1019 eV⁻¹, U = 6.199 eV
Co (atom 25 and its equivalents): n₀ = 7.2560, χ₀ = -0.2682 eV⁻¹, χ = -0.0946 eV⁻¹, U = 6.842 eV
Co (atom 26 and its equivalents): n₀ = 7.1912, χ₀ = -0.0954 eV⁻¹, χ = -0.0603 eV⁻¹, U = 6.076 eV
(the other sites' lines are left out, though they count in each element's mean)

Our DFT code, linear response in r²SCAN+U, polymorph S2, in the lowest state of the search below, with U in = Co 6.18 eV, cell repeated 2×1×1
Crystal: 64 atoms, lattice volume = 608.678 Å³
The response gave no U.



Occupation-matrix control in r²SCAN+U, polymorph S2, Co with 6 electrons on nine of the cell's twelve Co ions, over which the whole cell's energy is shared, while the others start as they last ended: 9 of 9 starts converged (the shell has 5 high-spin fillings), and the lowest 9 are listed
start                         above lowest (eV an ion)  gap (eV)  moments (μB)
↑ z2 xz yz, ↓ z2 xz yz        0.0000                    0.00      O |m| 0.01 to 0.25 Co |m| 0.04 to 2.52
↑ xz yz xy, ↓ xz yz xy        0.0129                    0.00      O |m| 0.00 to 0.31 Co |m| 0.02 to 2.51
↑ z2 xz yz xy, ↓ xz xy        0.1621                    0.00      O |m| 0.08 to 0.31 Co |m| 1.72 to 2.47
↑ z2 xz yz xy, ↓ xz yz        0.1622                    0.00      O |m| 0.08 to 0.34 Co |m| 1.71 to 2.47
↑ z2 xz yz x2-y2 xy, ↓ x2-y2  0.5754                    0.00      O |m| 0.01 to 0.41 Co |m| 2.36 to 3.06
↑ z2 xz yz x2-y2 xy, ↓ xy     0.5757                    0.00      O |m| 0.00 to 0.44 Co |m| 2.36 to 3.06
↑ z2 xz yz x2-y2 xy, ↓ xz     0.5808                    0.00      O |m| 0.02 to 0.36 Co |m| 2.34 to 3.06
↑ z2 xz yz x2-y2 xy, ↓ yz     0.5808                    0.00      O |m| 0.02 to 0.36 Co |m| 2.34 to 3.06
↑ z2 xz yz x2-y2 xy, ↓ z2     0.7202                    0.00      O |m| 0.09 to 0.45 Co |m| 2.45 to 3.30

Occupation-matrix control in r²SCAN+U, polymorph S2, Co with 7 electrons on three of the cell's twelve Co ions, over which the whole cell's energy is shared, while the others start as they last ended: 12 of 12 starts converged (the shell has 10 high-spin fillings), and the lowest 10 are listed
start                            above lowest (eV an ion)  gap (eV)  moments (μB)
↑ z2 xz yz x2-y2 xy, ↓ xz x2-y2  0.0000                    0.00      O |m| 0.02 to 0.35 Co |m| 0.06 to 3.03
↑ z2 xz yz x2-y2 xy, ↓ yz x2-y2  0.0000                    0.00      O |m| 0.02 to 0.35 Co |m| 0.06 to 3.04
↑ z2 xz yz x2-y2 xy, ↓ z2 xy     0.0001                    0.00      O |m| 0.02 to 0.35 Co |m| 0.06 to 3.04
↑ z2 xz yz x2-y2 xy, ↓ xz yz     0.0001                    0.00      O |m| 0.02 to 0.35 Co |m| 0.06 to 3.03
↑ z2 xz yz x2-y2 xy, ↓ yz xy     0.0002                    0.00      O |m| 0.02 to 0.35 Co |m| 0.06 to 3.03
↑ z2 xz yz x2-y2 xy, ↓ xz xy     0.0002                    0.00      O |m| 0.02 to 0.35 Co |m| 0.06 to 3.03
↑ z2 xz yz x2-y2 xy, ↓ z2 yz     0.1109                    0.00      O |m| 0.13 to 0.36 Co |m| 0.06 to 3.03
↑ z2 xz yz x2-y2 xy, ↓ z2 xz     0.1109                    0.00      O |m| 0.13 to 0.36 Co |m| 0.06 to 3.03
↑ z2 xz yz x2-y2 xy, ↓ x2-y2 xy  0.1109                    0.00      O |m| 0.13 to 0.36 Co |m| 0.06 to 3.03
↑ z2 xz yz x2-y2 xy, ↓ z2 x2-y2  0.4436                    0.00      O |m| 0.04 to 0.28 Co |m| 0.06 to 3.03

The routes to the ground state at that U, polymorph S2. Each is named for its start, which the run is free to leave. The fillings tried have the nominal charge's count of electrons, or one within an electron of it. Where none of them beat the state that the search began with, an element's lowest filling is that state's
route                          E (eV)         gap (eV)  moments (μB)
lowest of all                  -84261.47622   0.311     O |m| 0.01 to 0.29 Co |m| 0.02 to 2.54
each element's lowest filling  -84261.30098   0.0       O |m| 0.00 to 0.25 Co |m| 0.05 to 2.48
Our code's search              -84261.47622   0.311     O |m| 0.01 to 0.29 Co |m| 0.02 to 2.54
U-ramping                      not converged            none

Unlike fillings after relaxation of the cell and atoms in r²SCAN+U+D4, polymorph S2. The spin orders are calculated on filling 3
state      atoms  volume (Å³ an atom)  space group  E (eV)        gap (eV)  moments (μB)
filling 1  32     10.141               Cm           -84265.96135  0.276     O |m| 0.00 to 0.39 Co |m| 0.04 to 2.54
filling 2  32     10.104               P1           -84265.14     0.0       O |m| 0.01 to 0.59 Co |m| 0.02 to 2.56
filling 3  32     10.874               P1           -84266.66135  0.0       O |m| 0.20 to 0.46 Co |m| 1.86 to 2.54

The same in HSE06+D4, polymorph S2
state      E (eV)        gap (eV)  moments (μB)
filling 3  -84171.09273  0.0       O |m| 0.00 to 0.20 Co |m| 1.16 to 2.50
filling 1  -84175.78761  1.236     O |m| 0.00 to 0.11 Co |m| 0.00 to 2.49
filling 2  -84175.83876  0.0       O |m| 0.00 to 0.61 Co |m| 0.00 to 2.56

The primitive cell to which the supercells and wavevectors below refer, and its spins, polymorph S2
a =   2.9197  -5.1350   0.0476  (Å; length 5.907)
b =  -2.9610  -5.1589   0.0157  (Å; length 5.948)
c =  -0.0626   0.0718 -11.4978  (Å; length 11.498)
element  fractional position   moment (μB)
Co       0.3340 0.8343 0.2954  +2.21
Co       0.1676 0.1639 0.7190  +2.27
Co       0.1644 0.6704 0.7190  +2.28
Co       0.3287 0.3337 0.1380  +2.24
Co       0.6695 0.1674 0.7194  +2.31
Co       0.8371 0.8323 0.2956  +2.24
Co       0.0065 0.9979 0.5084  +2.29
Co       0.3379 0.3332 0.4529  +2.54
Co       0.8352 0.3297 0.2955  +2.22
Co       0.3262 0.3344 0.9162  +1.86
Co       0.9983 0.9975 0.0240  +2.46
Co       0.6725 0.6642 0.5607  +2.52

Collinear spin orders in r²SCAN+U, polymorph S2: the lowest 14 of 33, each against parallel spins in its own supercell (rows of the matrix on the primitive cell)
supercell    spins         above parallel (meV a primitive cell)  gap (eV)
100/010/001  uduuuuuuuuuu  170.609                                0.00
100/010/001  uuuuuuuuuudu  262.310                                0.00
100/010/001  uuuuuuuuuduu  285.197                                0.00
100/010/001  uuuuuuuduudu  290.991                                0.00
100/010/001  uuuuuuuuuddu  337.557                                0.00
100/010/001  udduduuduuuu  388.207                                0.00
100/010/001  uuuuduududuu  488.417                                0.00
100/010/001  udduduududdd  535.525                                0.00
100/010/001  uddududduuud  536.950                                0.00
100/010/001  udduduuduudu  558.563                                0.00
100/010/001  uuuuuuduuduu  605.164                                0.00
100/010/001  uddududuudud  703.859                                0.00
100/010/001  uddududuuudd  720.641                                0.00
100/010/001  uuuduuuuuuuu  925.184                                0.00

The order that is called the lowest from here on, polymorph S2
uuuuuuuuuuuu in 100/010/001

Orders of polymorph S2 that are left out of that ranking and of the fit
supercell    spins                     above parallel (meV a primitive cell)  why
100/020/001  ddddudduuuduuuuuduuddddd  1385.822                               A shell's filling changed, in it or in its cell's parallel start.
100/010/001  uuuduuuduuud              988.837                                A shell's filling changed, in it or in its cell's parallel start.
100/010/001  uuuduuduuudu              1304.247                               A shell's filling changed, in it or in its cell's parallel start.





No Monte Carlo for polymorph S2, as the fit doesn't determine the couplings: the nearest pair's is undetermined, or its error is over half of the largest
range of the orders' energies, a spin, over k_B (K): 1.41e+03

The lowest order after its own relaxation in r²SCAN+U+D4, polymorph S2
state         atoms  volume (Å³ an atom)  space group  E (eV)        gap (eV)  moments (μB)
lowest order  32     10.874               P1           -84266.66134  0.0       O |m| 0.20 to 0.46 Co |m| 1.86 to 2.54



Our DFT code, the lowest of the runs with spin–orbit coupling, polymorph S2. Fully relativistic potentials give this energy a zero of its own.
  R²SCAN+U gives a shell that isn't half full too little orbital moment, in an f shell by several times, so its orbital and total
  moments here are unreliable
Magnetization: |M| = 35.9667 μB,  M = (+25.4311, +25.4335, +0.0057) μB
E sigma→0 (E₀):  -84211.243137 eV
--- Hubbard shell moments (per corrected site; Tr N in electrons; μ in μ_B) ---
  shell 0 (Co): Tr N=6.7704  μ_S=(+2.2240, +2.2245, +0.0002)  μ_L=(+0.0516, +0.0578, -0.0043)  μ=(+2.2756, +2.2823, -0.0040)
  shell 1 (Co): Tr N=7.0848  μ_S=(+1.7260, +1.7268, +0.0008)  μ_L=(+0.0606, +0.0583, +0.0118)  μ=(+1.7865, +1.7852, +0.0126)
  shell 2 (Co): Tr N=6.7770  μ_S=(+2.2436, +2.2436, +0.0007)  μ_L=(+0.0439, +0.0511, -0.0005)  μ=(+2.2875, +2.2947, +0.0002)
  shell 3 (Co): Tr N=6.7329  μ_S=(+2.2024, +2.2023, -0.0005)  μ_L=(+0.0493, +0.0515, +0.0016)  μ=(+2.2516, +2.2539, +0.0011)
  shell 4 (Co): Tr N=6.7781  μ_S=(+2.2430, +2.2426, -0.0003)  μ_L=(+0.0529, +0.0473, -0.0025)  μ=(+2.2960, +2.2899, -0.0028)
  (the other shells' lines are left out)



Starting structure, polymorph S3, from a relaxation in r²SCAN+rVV10 that didn't meet its tolerances
atoms  volume (Å³ an atom)
64     9.456

Our DFT code, linear response in r²SCAN+U, polymorph S3, in a first state, with U in = Co 4.0 eV, cell repeated 1×1×1
Crystal: 64 atoms, lattice volume = 605.201 Å³
Co (atom 38 and its equivalents): n₀ = 6.8508, χ₀ = -0.2558 eV⁻¹, χ = -0.0999 eV⁻¹, U = 6.089 eV
Co (atom 39 and its equivalents): n₀ = 7.0770, χ₀ = -0.3596 eV⁻¹, χ = -0.0903 eV⁻¹, U = 8.286 eV
Co (atom 40 and its equivalents): n₀ = 7.0906, χ₀ = -0.3866 eV⁻¹, χ = -0.0903 eV⁻¹, U = 8.479 eV
Co (atom 41 and its equivalents): n₀ = 6.8406, χ₀ = -0.2299 eV⁻¹, χ = -0.0979 eV⁻¹, U = 5.848 eV
Co (atom 42 and its equivalents): n₀ = 6.8161, χ₀ = -0.2458 eV⁻¹, χ = -0.0985 eV⁻¹, U = 6.069 eV
Co (atom 43 and its equivalents): n₀ = 7.0942, χ₀ = -0.3579 eV⁻¹, χ = -0.0904 eV⁻¹, U = 8.255 eV
Co (atom 44 and its equivalents): n₀ = 6.8463, χ₀ = -0.2315 eV⁻¹, χ = -0.0991 eV⁻¹, U = 5.766 eV
Co (atom 45 and its equivalents): n₀ = 7.1958, χ₀ = -0.0982 eV⁻¹, χ = -0.0592 eV⁻¹, U = 6.679 eV
(the other sites' lines are left out, though they count in each element's mean)

Our DFT code, linear response in r²SCAN+U, polymorph S3, in the lowest state of the search below, with U in = Co 6.53 eV, cell repeated 1×1×1
Crystal: 64 atoms, lattice volume = 605.201 Å³
Co (atom 38 and its equivalents): n₀ = 7.1815, χ₀ = -0.2435 eV⁻¹, χ = -0.0951 eV⁻¹, U = 6.402 eV
Co (atom 39 and its equivalents): n₀ = 7.1568, χ₀ = -0.2425 eV⁻¹, χ = -0.0968 eV⁻¹, U = 6.201 eV
Co (atom 40 and its equivalents): n₀ = 7.1755, χ₀ = -0.2434 eV⁻¹, χ = -0.0957 eV⁻¹, U = 6.334 eV
Co (atom 41 and its equivalents): n₀ = 7.1754, χ₀ = -0.2377 eV⁻¹, χ = -0.0961 eV⁻¹, U = 6.199 eV
Co (atom 42 and its equivalents): n₀ = 7.1666, χ₀ = -0.2510 eV⁻¹, χ = -0.0959 eV⁻¹, U = 6.445 eV
Co (atom 43 and its equivalents): n₀ = 7.1787, χ₀ = -0.2433 eV⁻¹, χ = -0.0954 eV⁻¹, U = 6.367 eV
Co (atom 44 and its equivalents): n₀ = 7.1776, χ₀ = -0.2393 eV⁻¹, χ = -0.0961 eV⁻¹, U = 6.224 eV
Co (atom 45 and its equivalents): n₀ = 7.1694, χ₀ = -0.0639 eV⁻¹, χ = -0.0451 eV⁻¹, U = 6.493 eV
(the other sites' lines are left out, though they count in each element's mean)



Occupation-matrix control in r²SCAN+U, polymorph S3, Co with 6 electrons on fourteen of the cell's many Co ions, over which the whole cell's energy is shared, while the others start as they last ended: 9 of 9 starts converged (the shell has 5 high-spin fillings), and the lowest 9 are listed
start                         above lowest (eV an ion)  gap (eV)  moments (μB)
↑ z2 yz xy, ↓ z2 yz xy        0.0000                    0.00      O |m| 0.00 to 0.61 Co |m| 0.04 to 2.50
↑ xz yz xy, ↓ xz yz xy        0.0389                    0.00      O |m| 0.02 to 0.61 Co |m| 0.01 to 2.50
↑ z2 xz yz xy, ↓ yz xy        0.1270                    0.00      O |m| 0.08 to 0.50 Co |m| 2.01 to 2.61
↑ z2 xz yz xy, ↓ xz xy        0.1270                    0.00      O |m| 0.08 to 0.50 Co |m| 2.01 to 2.61
↑ z2 xz yz x2-y2 xy, ↓ xz     0.4137                    0.00      O |m| 0.01 to 0.66 Co |m| 0.08 to 3.08
↑ z2 xz yz x2-y2 xy, ↓ yz     0.4708                    0.00      O |m| 0.01 to 0.66 Co |m| 2.03 to 3.08
↑ z2 xz yz x2-y2 xy, ↓ xy     0.4733                    0.00      O |m| 0.02 to 0.45 Co |m| 2.04 to 3.07
↑ z2 xz yz x2-y2 xy, ↓ x2-y2  0.5866                    0.00      O |m| 0.00 to 0.66 Co |m| 2.01 to 3.20
↑ z2 xz yz x2-y2 xy, ↓ z2     0.6958                    0.00      O |m| 0.02 to 0.47 Co |m| 2.04 to 3.30

Occupation-matrix control in r²SCAN+U, polymorph S3, Co with 7 electrons on ten of the cell's many Co ions, over which the whole cell's energy is shared, while the others start as they last ended: 12 of 12 starts converged (the shell has 10 high-spin fillings), and the lowest 10 are listed
start                            above lowest (eV an ion)  gap (eV)  moments (μB)
↑ z2 xz yz x2-y2 xy, ↓ xz xy     0.0000                    0.00      O |m| 0.01 to 0.65 Co |m| 0.08 to 3.07
↑ z2 xz yz x2-y2 xy, ↓ xz yz     0.0003                    0.00      O |m| 0.01 to 0.64 Co |m| 0.08 to 3.06
↑ z2 xz yz x2-y2 xy, ↓ yz xy     0.0003                    0.00      O |m| 0.01 to 0.64 Co |m| 0.08 to 3.06
↑ z2 xz yz x2-y2 xy, ↓ xz x2-y2  0.1796                    0.00      O |m| 0.01 to 0.46 Co |m| 0.04 to 3.05
↑ z2 xz yz x2-y2 xy, ↓ yz x2-y2  0.1796                    0.00      O |m| 0.01 to 0.46 Co |m| 0.04 to 3.05
↑ z2 xz yz x2-y2 xy, ↓ z2 xy     0.1796                    0.00      O |m| 0.01 to 0.46 Co |m| 0.04 to 3.05
↑ z2 xz yz x2-y2 xy, ↓ z2 xz     0.2231                    0.00      O |m| 0.11 to 0.47 Co |m| 0.05 to 3.05
↑ z2 xz yz x2-y2 xy, ↓ z2 yz     0.2231                    0.00      O |m| 0.11 to 0.47 Co |m| 0.05 to 3.05
↑ z2 xz yz x2-y2 xy, ↓ x2-y2 xy  0.2231                    0.00      O |m| 0.11 to 0.47 Co |m| 0.05 to 3.05
↑ z2 xz yz x2-y2 xy, ↓ z2 x2-y2  0.2231                    0.00      O |m| 0.11 to 0.47 Co |m| 0.05 to 3.05

The routes to the ground state at that U, polymorph S3. Each is named for its start, which the run is free to leave. The fillings tried have the nominal charge's count of electrons, or one within an electron of it. Where none of them beat the state that the search began with, an element's lowest filling is that state's
route                          E (eV)         gap (eV)  moments (μB)
lowest of all                  -168518.72328  0.0       O |m| 0.00 to 0.37 Co |m| 0.02 to 2.51
each element's lowest filling  -168517.78289  0.0       O |m| 0.00 to 0.47 Co |m| 0.03 to 2.50
Our code's search              -168518.72328  0.0       O |m| 0.00 to 0.37 Co |m| 0.02 to 2.51
U-ramping                      not converged            none

Unlike fillings after relaxation of the cell and atoms in r²SCAN+U+D4, polymorph S3. The spin orders are calculated on filling 2
state      atoms  volume (Å³ an atom)  space group  E (eV)         gap (eV)  moments (μB)
filling 1  64     9.771                P1           -168527.05482  0.185     O |m| 0.00 to 0.74 Co |m| 0.00 to 2.56
filling 2  64     10.554               P1           -168531.54186  0.0       O |m| 0.04 to 0.49 Co |m| 0.08 to 2.63
filling 3  64     9.815                P1           -168527.7665   0.255     O |m| 0.00 to 0.63 Co |m| 0.00 to 2.94

The same in HSE06+D4, polymorph S3
state      E (eV)         gap (eV)  moments (μB)
filling 2  -168344.11341  0.0       O |m| 0.00 to 0.52 Co |m| 0.01 to 2.57
filling 3  -168352.39458  0.0       O |m| 0.00 to 0.60 Co |m| 0.00 to 2.91
filling 1  -168351.66964  0.0       O |m| 0.00 to 0.64 Co |m| 0.00 to 2.50

The primitive cell to which the supercells and wavevectors below refer, and its spins, polymorph S3
a =   0.0033  -5.8334   0.0450  (Å; length 5.834)
b =  -5.0424   2.9195   0.0120  (Å; length 5.827)
c =   2.5960   0.1764 -22.9908  (Å; length 23.138)
element  fractional position   moment (μB)
Co       0.4031 0.2854 0.0849  +2.27
Co       0.8036 0.5700 0.2998  +2.28
Co       0.8348 0.6773 0.8866  +2.26
Co       0.3140 0.0706 0.3001  +2.26
Co       0.2820 0.5281 0.2169  +2.50
Co       0.8163 0.0815 0.3007  +2.28
Co       0.0930 0.2463 0.6796  +2.54
Co       0.9293 0.8320 0.1681  +2.54
Co       0.8988 0.2831 0.0847  +2.30
Co       0.4007 0.7871 0.0847  +2.28
Co       0.4367 0.9169 0.7053  +2.29
Co       0.8743 0.7407 0.0034  +2.18
Co       0.6902 0.3504 0.4766  +2.63
Co       0.7826 0.5977 0.7325  +2.54
Co       0.6056 0.1796 0.1928  +2.26
Co       0.0614 0.1841 0.5268  +2.50
Co       0.0146 0.9589 0.4088  +2.55
Co       0.5216 0.0432 0.9474  +2.37
Co       0.5657 0.2088 0.6014  +2.10
smaller moments, which no order below turns over: Co +0.12, Co +0.12

Collinear spin orders in r²SCAN+U, polymorph S3: the lowest 14 of 22, each against parallel spins in its own supercell (rows of the matrix on the primitive cell)
supercell    spins                                   above parallel (meV a primitive cell)  gap (eV)
100/010/001  ddddddddddddudduudd                     431.016                                0.00
100/010/001  ududdddduuduudduduu                     633.262                                0.00
100/010/001  udddddduuuuudduddud                     981.320                                0.00
100/010/001  uuuuuudduuduudddddd                     1037.166                               0.00
101/011/002  uududuududuuududdduduuuudddduddduduuuu  1120.406                               0.00
100/010/001  dddduduudddududddud                     1120.467                               0.03
100/010/001  dduddudddduddduuudu                     1220.971                               0.00
100/010/001  duuuuuddduuuuduuduu                     1262.260                               0.00
100/010/001  duuuuuduuuuudddudud                     1262.399                               0.00
100/010/001  duuuduuddddududuuuu                     1286.315                               0.00
100/010/001  dudududududduuuuuud                     1370.985                               0.00
100/010/001  dududdddududdduuddd                     1387.067                               0.00
100/010/001  uuduudduududduduudu                     1403.078                               0.00
100/010/001  uuddduudduuduuududd                     1403.375                               0.00

The order that is called the lowest from here on, polymorph S3
uuuuuuuuuuuuuuuuuuu in 100/010/001

Orders of polymorph S3 that are left out of that ranking and of the fit
supercell    spins                                   above parallel (meV a primitive cell)  why
100/010/001  uudddududduduuuddud                     1357.511                               A shell's filling changed, in it or in its cell's parallel start.
100/010/001  uuddduuuuuuudududdu                     1207.671                               A shell's filling changed, in it or in its cell's parallel start.
100/010/001  uduuudduuuudddduuud                     1840.216                               A shell's filling changed, in it or in its cell's parallel start.
100/010/001  ddddudduddduddududu                     1595.839                               A shell's filling changed, in it or in its cell's parallel start.
100/010/001  ddddududdddduduuuud                     1078.799                               A shell's filling changed, in it or in its cell's parallel start.
100/010/001  ddduuududduddduddud                     1108.250                               A shell's filling changed, in it or in its cell's parallel start.
100/010/001  dduudduudduduududuu                     811.420                                A shell's filling changed, in it or in its cell's parallel start.
101/011/002  uuddduuuuuuuddddududduuddddudduuuuudud  1436.579                               A shell's filling changed, in it or in its cell's parallel start.
100/010/001  ududdduuuuduududddd                     675.083                                A shell's filling changed, in it or in its cell's parallel start.
100/010/001  uuuuuuduuuuddduuuuu                     966.422                                A shell's filling changed, in it or in its cell's parallel start.
100/010/001  dddudduudddddddduud                     706.247                                A shell's filling changed, in it or in its cell's parallel start.


Our DFT code, HSE06, polymorph S3, the lowest order, run in supercell 100/010/001
Crystal: 64 atoms, lattice volume = 675.478 Å³
Magnetization: 40.0000 μB (352.0000 up, 312.0000 down)
Absolute magnetization: 48.3470 μB (∫|ρ↑−ρ↓|, with the PAW one-centre terms)
E sigma→0 (E₀):  -168330.657293 eV

Our DFT code, HSE06, polymorph S3, a rival (ddddddddddddudduudd in 100/010/001), run in supercell 100/010/001
Crystal: 64 atoms, lattice volume = 675.478 Å³
Magnetization: -26.0000 μB (319.0000 up, 345.0000 down)
Absolute magnetization: 48.1504 μB (∫|ρ↑−ρ↓|, with the PAW one-centre terms)
E sigma→0 (E₀):  -168330.576791 eV

That rival above the lowest order, polymorph S3. It is the closest among the orders that fit one supercell with the lowest, kept their moments before the hybrid and differ from it in the fitted pairs' alignments. The hybrid's difference is rounded to a hundredth of a meV
functional  meV a primitive cell
r²SCAN+U    431.016
HSE06       80.500

No Monte Carlo for polymorph S3, as the fit doesn't determine the couplings: the nearest pair's is undetermined, or its error is over half of the largest
range of the orders' energies, a spin, over k_B (K): 1.09e+03

The lowest order after its own relaxation in r²SCAN+U+D4, polymorph S3
state         atoms  volume (Å³ an atom)  space group  E (eV)         gap (eV)  moments (μB)
lowest order  64     10.554               P1           -168531.54185  0.0       O |m| 0.04 to 0.49 Co |m| 0.08 to 2.63



Our DFT code, the lowest of the runs with spin–orbit coupling, polymorph S3. Fully relativistic potentials give this energy a zero of its own.
  R²SCAN+U gives a shell that isn't half full too little orbital moment, in an f shell by several times, so its orbital and total
  moments here are unreliable
Magnetization: |M| = 55.2192 μB,  M = (-0.0847, +0.0277, +55.2191) μB
E sigma→0 (E₀):  -168421.898558 eV
--- Hubbard shell moments (per corrected site; Tr N in electrons; μ in μ_B) ---
  shell 0 (Co): Tr N=6.7645  μ_S=(+0.0001, -0.0005, +3.1636)  μ_L=(+0.0073, -0.0136, +0.0545)  μ=(+0.0074, -0.0142, +3.2181)
  shell 1 (Co): Tr N=7.1178  μ_S=(-0.0211, +0.0092, +0.1209)  μ_L=(-0.0004, -0.0021, +0.0012)  μ=(-0.0215, +0.0071, +0.1221)
  shell 2 (Co): Tr N=7.1195  μ_S=(-0.0269, -0.0049, +0.1034)  μ_L=(+0.0040, -0.0004, +0.0023)  μ=(-0.0229, -0.0052, +0.1057)
  shell 3 (Co): Tr N=6.7793  μ_S=(-0.0005, -0.0000, +3.1740)  μ_L=(-0.0028, +0.0028, +0.0765)  μ=(-0.0032, +0.0028, +3.2505)
  shell 4 (Co): Tr N=7.0518  μ_S=(-0.0000, -0.0001, +2.4120)  μ_L=(-0.0002, -0.0003, +0.0763)  μ=(-0.0002, -0.0004, +2.4882)
  (the other shells' lines are left out)


The lowest order's own cell after that relaxation, and its moments over 0.3 μB, polymorph S3
a =  -0.0231  -5.6685   0.0073  (Å; length 5.669)
b =  -4.8671   2.8148   0.0652  (Å; length 5.623)
c =   2.6716   0.0365 -22.7303  (Å; length 22.887)
element  fractional position   moment (μB)
Co       0.4059 0.2966 0.0831  +1.68
Co       0.8048 0.5894 0.2974  +1.75
Co       0.8379 0.6747 0.8904  +0.97
Co       0.3159 0.0961 0.2977  +1.75
Co       0.2783 0.5398 0.2103  +2.48
Co       0.8162 0.1024 0.2990  +1.75
Co       0.0962 0.2371 0.6819  +2.46
Co       0.9359 0.8472 0.1694  +2.48
Co       0.8998 0.2887 0.0826  +1.67
Co       0.3977 0.7939 0.0829  +1.68
Co       0.4427 0.9064 0.7064  +1.76
Co       0.8737 0.7432 0.0012  +1.11
Co       0.6698 0.3514 0.4828  +2.54
Co       0.7903 0.5853 0.7328  +2.44
Co       0.6086 0.1938 0.1917  +1.04
Co       0.0402 0.1358 0.5252  +1.77
Co       0.0200 0.9669 0.4048  +1.76
Co       0.5208 0.0416 0.9471  +2.42
Co       0.5673 0.1881 0.6020  +1.06

Starting structure, polymorph S4, from a relaxation in r²SCAN+rVV10 that didn't meet its tolerances
atoms  volume (Å³ an atom)
64     9.500

Our DFT code, linear response in r²SCAN+U, polymorph S4, in a first state, with U in = Co 4.0 eV, cell repeated 1×1×1
Crystal: 64 atoms, lattice volume = 608.011 Å³
Co (atom 38 and its equivalents): n₀ = 6.8578, χ₀ = -0.2611 eV⁻¹, χ = -0.1012 eV⁻¹, U = 6.040 eV
Co (atom 39 and its equivalents): n₀ = 7.0971, χ₀ = -0.3678 eV⁻¹, χ = -0.0921 eV⁻¹, U = 8.114 eV
Co (atom 40 and its equivalents): n₀ = 6.8563, χ₀ = -0.2737 eV⁻¹, χ = -0.1011 eV⁻¹, U = 6.225 eV
Co (atom 41 and its equivalents): n₀ = 7.0857, χ₀ = -0.3348 eV⁻¹, χ = -0.0892 eV⁻¹, U = 8.207 eV
Co (atom 42 and its equivalents): n₀ = 7.2354, χ₀ = -0.3163 eV⁻¹, χ = -0.0936 eV⁻¹, U = 7.511 eV
Co (atom 43 and its equivalents): n₀ = 6.8628, χ₀ = -0.2810 eV⁻¹, χ = -0.1015 eV⁻¹, U = 6.278 eV
Co (atom 44 and its equivalents): n₀ = 7.0899, χ₀ = -0.3255 eV⁻¹, χ = -0.0887 eV⁻¹, U = 8.173 eV
Co (atom 45 and its equivalents): n₀ = 7.1951, χ₀ = -0.0948 eV⁻¹, χ = -0.0589 eV⁻¹, U = 6.411 eV
(the other sites' lines are left out, though they count in each element's mean)

Our DFT code, linear response in r²SCAN+U, polymorph S4, in the lowest state of the search below, with U in = Co 7.19 eV, cell repeated 1×1×1
Crystal: 64 atoms, lattice volume = 608.011 Å³
Co (atom 38 and its equivalents): n₀ = 7.1515, χ₀ = -0.2258 eV⁻¹, χ = -0.0952 eV⁻¹, U = 6.076 eV
Co (atom 39 and its equivalents): n₀ = 7.0651, χ₀ = -0.2487 eV⁻¹, χ = -0.0810 eV⁻¹, U = 8.268 eV
Co (atom 40 and its equivalents): n₀ = 7.1603, χ₀ = -0.2338 eV⁻¹, χ = -0.0951 eV⁻¹, U = 6.240 eV
Co (atom 41 and its equivalents): n₀ = 7.1621, χ₀ = -0.2215 eV⁻¹, χ = -0.0949 eV⁻¹, U = 6.028 eV
Co (atom 42 and its equivalents): n₀ = 7.0259, χ₀ = -0.1902 eV⁻¹, χ = -0.0784 eV⁻¹, U = 7.486 eV
Co (atom 43 and its equivalents): n₀ = 7.0290, χ₀ = -0.2021 eV⁻¹, χ = -0.0820 eV⁻¹, U = 7.243 eV
Co (atom 44 and its equivalents): n₀ = 7.1617, χ₀ = -0.2212 eV⁻¹, χ = -0.0949 eV⁻¹, U = 6.012 eV
Co (atom 45 and its equivalents): n₀ = 7.1646, χ₀ = -0.0509 eV⁻¹, χ = -0.0398 eV⁻¹, U = 5.447 eV
(the other sites' lines are left out, though they count in each element's mean)



Occupation-matrix control in r²SCAN+U, polymorph S4, Co with 6 electrons on thirteen of the cell's many Co ions, over which the whole cell's energy is shared, while the others start as they last ended: 9 of 9 starts converged (the shell has 5 high-spin fillings), and the lowest 9 are listed
start                         above lowest (eV an ion)  gap (eV)  moments (μB)
↑ z2 yz xy, ↓ z2 yz xy        0.0000                    0.00      O |m| 0.01 to 0.30 Co |m| 0.04 to 2.50
↑ xz yz xy, ↓ xz yz xy        0.0559                    0.00      O |m| 0.02 to 0.32 Co |m| 0.05 to 2.51
↑ z2 xz yz xy, ↓ xz xy        0.1574                    0.00      O |m| 0.12 to 0.54 Co |m| 1.93 to 2.49
↑ z2 xz yz xy, ↓ yz xy        0.1590                    0.00      O |m| 0.10 to 0.54 Co |m| 1.93 to 2.49
↑ z2 xz yz x2-y2 xy, ↓ xy     0.5658                    0.00      O |m| 0.01 to 0.43 Co |m| 2.00 to 3.07
↑ z2 xz yz x2-y2 xy, ↓ yz     0.5668                    0.00      O |m| 0.00 to 0.31 Co |m| 2.00 to 3.09
↑ z2 xz yz x2-y2 xy, ↓ xz     0.5706                    0.00      O |m| 0.00 to 0.32 Co |m| 1.99 to 3.10
↑ z2 xz yz x2-y2 xy, ↓ x2-y2  0.7742                    0.00      O |m| 0.02 to 0.41 Co |m| 1.97 to 3.28
↑ z2 xz yz x2-y2 xy, ↓ z2     0.8753                    0.00      O |m| 0.05 to 0.58 Co |m| 2.00 to 3.31

Occupation-matrix control in r²SCAN+U, polymorph S4, Co with 7 electrons on eleven of the cell's many Co ions, over which the whole cell's energy is shared, while the others start as they last ended: 12 of 12 starts converged (the shell has 10 high-spin fillings), and the lowest 10 are listed
start                            above lowest (eV an ion)  gap (eV)  moments (μB)
↑ z2 xz yz x2-y2 xy, ↓ yz xy     0.0000                    0.00      O |m| 0.00 to 0.43 Co |m| 0.10 to 3.02
↑ z2 xz yz x2-y2 xy, ↓ xz xy     0.0003                    0.00      O |m| 0.00 to 0.43 Co |m| 0.10 to 3.02
↑ z2 xz yz x2-y2 xy, ↓ xz yz     0.0008                    0.00      O |m| 0.01 to 0.43 Co |m| 0.10 to 3.01
↑ z2 xz yz x2-y2 xy, ↓ yz x2-y2  0.2362                    0.00      O |m| 0.00 to 0.40 Co |m| 0.09 to 3.11
↑ z2 xz yz x2-y2 xy, ↓ z2 yz     0.2362                    0.00      O |m| 0.00 to 0.40 Co |m| 0.09 to 3.11
↑ z2 xz yz x2-y2 xy, ↓ xz x2-y2  0.2367                    0.00      O |m| 0.01 to 0.41 Co |m| 0.09 to 3.11
↑ z2 xz yz x2-y2 xy, ↓ z2 xz     0.2375                    0.00      O |m| 0.02 to 0.43 Co |m| 0.10 to 3.11
↑ z2 xz yz x2-y2 xy, ↓ x2-y2 xy  0.2377                    0.00      O |m| 0.00 to 0.41 Co |m| 0.09 to 3.11
↑ z2 xz yz x2-y2 xy, ↓ z2 xy     0.2381                    0.00      O |m| 0.00 to 0.41 Co |m| 0.09 to 3.11
↑ z2 xz yz x2-y2 xy, ↓ z2 x2-y2  0.3433                    0.00      O |m| 0.01 to 0.41 Co |m| 0.10 to 3.20

The routes to the ground state at that U, polymorph S4. Each is named for its start, which the run is free to leave. The fillings tried have the nominal charge's count of electrons, or one within an electron of it. Where none of them beat the state that the search began with, an element's lowest filling is that state's
route                          E (eV)         gap (eV)  moments (μB)
lowest of all                  -168513.85779  0.0       O |m| 0.01 to 0.30 Co |m| 0.04 to 2.50
each element's lowest filling  -168513.46771  0.0       O |m| 0.00 to 0.33 Co |m| 0.04 to 2.97
Our code's search              -168512.55908  0.0       O |m| 0.00 to 0.26 Co |m| 0.04 to 3.03
U-ramping                      not converged            none

Unlike fillings after relaxation of the cell and atoms in r²SCAN+U+D4, polymorph S4. The spin orders are calculated on filling 2
state      atoms  volume (Å³ an atom)  space group  E (eV)         gap (eV)  moments (μB)
filling 1  64     10.551               P1           -168525.09069  0.0       O |m| 0.02 to 0.44 Co |m| 0.07 to 2.58
filling 2  64     11.226               P1           -168528.39729  0.0       O |m| 0.25 to 0.67 Co |m| 2.15 to 2.57
filling 3  64     10.285               P1           -168523.4378   0.0       O |m| 0.00 to 0.39 Co |m| 0.02 to 2.58

The same in HSE06+D4, polymorph S4
state      E (eV)         gap (eV)  moments (μB)
filling 2  -168338.46985  0.0       O |m| 0.00 to 0.43 Co |m| 1.36 to 2.50
filling 1  -168346.4349   0.0       O |m| 0.00 to 0.18 Co |m| 0.01 to 2.51
filling 3  -168348.25888  0.0       O |m| 0.00 to 0.21 Co |m| 0.00 to 2.51

The primitive cell to which the supercells and wavevectors below refer, and its spins, polymorph S4
a =   0.0319  -5.9244  -0.0906  (Å; length 5.925)
b =  -5.2150   2.9900   0.0780  (Å; length 6.012)
c =   0.1336   2.6060 -23.2877  (Å; length 23.433)
element  fractional position   moment (μB)
Co       0.8150 0.0863 0.0849  +2.36
Co       0.2964 0.4147 0.6069  +2.18
Co       0.7026 0.5658 0.8129  +2.25
Co       0.5754 0.9403 0.2945  +2.35
Co       0.2343 0.5720 0.8905  +2.40
Co       0.2038 0.0697 0.8146  +2.31
Co       0.0782 0.4396 0.2955  +2.49
Co       0.0360 0.9278 0.2160  +2.53
Co       0.7038 0.0696 0.8139  +2.29
Co       0.5785 0.4381 0.2928  +2.37
Co       0.8015 0.9160 0.6166  +2.52
Co       0.3532 0.5946 0.1638  +2.57
Co       0.7995 0.4167 0.6075  +2.15
Co       0.3133 0.0854 0.0846  +2.36
Co       0.8143 0.5833 0.0862  +2.38
Co       0.4941 0.2316 0.7086  +2.53
Co       0.2816 0.5813 0.0056  +2.37
Co       0.8960 0.2762 0.4767  +2.52
Co       0.1767 0.5688 0.7363  +2.57
Co       0.6946 0.2595 0.1898  +2.37
Co       0.6020 0.6047 0.5067  +2.43
Co       0.4868 0.6150 0.3973  +2.39
Co       0.5850 0.2318 0.9523  +2.42
Co       0.2965 0.9172 0.5984  +2.56

Collinear spin orders in r²SCAN+U, polymorph S4: the lowest 14 of 20, each against parallel spins in its own supercell (rows of the matrix on the primitive cell)
supercell    spins                                             above parallel (meV a primitive cell)  gap (eV)
100/010/001  uddudduudududuududduddud                          829.784                                0.00
100/010/001  uddudduudududuuduududuud                          879.540                                0.00
100/010/001  uddudduudududuududduduud                          911.647                                0.00
100/010/001  dddddddududdddddduudddud                          955.019                                0.00
100/010/001  uddudduuduuuuuuduuuuudud                          1682.667                               0.00
100/010/001  uduuuuuuuududduuuuuuuddu                          1723.863                               0.00
100/010/001  uuuduuuuudddduuuuudddddu                          1872.714                               0.00
100/010/001  uddddduddudddududduddudu                          2213.377                               0.00
100/010/001  dduududduuddddddduuuddud                          2215.160                               0.00
100/010/001  duduuduududddddudddddudu                          2254.712                               0.00
100/010/001  duuddududdduuddduudduduu                          2341.416                               0.00
100/010/001  ududuuddudddduuddddduudd                          2357.349                               0.00
100/010/001  uddduuuuuuuuuduuuuuudddd                          2407.313                               0.00
200/010/001  uduuuududduuuuuduuuudddduuddddududdudduudduduudu  2547.268                               0.00
